# A search for the voltage window for S2: GdMnSbO5

Its self-consistent runs, the preliminary ones and those for corrections included. Energies and band edges depend on the cutoff and k-points, and different programs and functionals share no zero
| Program | Functional | Cutoff (eV) | Cell | Å³/atom | k-points | Energy (eV) | Pressure (GPa) | Largest force (eV/Å) |
| --- | --- | --- | --- | --- | --- | --- | --- | --- |
| VASP | r2scan+rvv10 (spin) | 500 | Mn6O8 | 11.164 | 8 | −171.78652 |  | 0.0314 |
| VASP | r2scan+rvv10 (spin) | 600 | Mn6O8 | 11.203 | 8 | −171.84262 | −0.046 | 0.0088 |
| VASP | r2scan+rvv10 (spin) | 600 | Mn6O8 | 11.203 | 21 | −171.84262 | −0.049 | 0.0092 |
| VASP | r2scan+rvv10 (spin) | 500 | Mn6O8 | 11.203 | 12 | −172.09122 |  | 0.2442 |
| VASP | r2scan+rvv10 (spin) | 500 | Mn6O8 | 11.203 | 12 | −171.78896 |  | 0.0216 |
| VASP | r2scan+rvv10 (spin) | 500 | Mn6O8 | 11.203 | 12 | −172.17910 |  | 0.1269 |
| VASP | r2scan+rvv10 (spin) | 500 | Mn6O8 | 11.203 | 18 | −172.27445 |  | 0.2002 |
| VASP | r2scan+rvv10 (spin) | 600 | Mn6O8 | 11.007 | 8 | −172.36959 | 0.028 | 0.0120 |
| VASP | r2scan+rvv10 (spin) | 500 | Gd6Sb2O14 | 13.703 | 7 | −443.83616 |  | 0.0574 |
| VASP | r2scan+rvv10 (spin) | 600 | Gd6Sb2O14 | 13.602 | 7 | −443.89027 | 0.010 | 0.0071 |
| VASP | r2scan+rvv10 (spin) | 500 | Gd6Sb2O14 | 13.602 | 7 | −443.86257 |  | 0.0089 |
| VASP | r2scan+rvv10 (spin) | 500 | Gd6Sb2O14 | 13.602 | 7 | −443.84644 |  | 0.0064 |
| VASP | r2scan+rvv10 (spin) | 500 | Gd6Sb2O14 | 13.602 | 7 | −443.86605 |  | 0.0103 |
| VASP | r2scan+rvv10 (spin) | 600 | Gd6Sb2O14 | 13.602 | 18 | −443.91051 | −0.007 | 0.0075 |
| VASP | r2scan+rvv10 (spin) | 500 | Gd6Sb10O24 | 16.055 | 3 | −729.74136 |  | 0.0823 |
| VASP | r2scan+rvv10 (spin) | 600 | Gd6Sb10O24 | 15.857 | 3 | −729.84456 | 0.069 | 0.0222 |
| VASP | r2scan+rvv10 (spin) | 500 | Gd6Sb10O24 | 15.857 | 4 | −729.77800 |  | 0.0308 |
| VASP | r2scan+rvv10 (spin) | 500 | Gd6Sb10O24 | 15.857 | 3 | −729.77526 |  | 0.0305 |
| VASP | r2scan+rvv10 (spin) | 500 | Gd6Sb10O24 | 15.857 | 4 | −729.78020 |  | 0.0311 |
| VASP | r2scan+rvv10 (spin) | 600 | Gd6Sb10O24 | 15.857 | 9 | −729.85785 | 0.023 | 0.0263 |
| VASP | r2scan+rvv10 (spin) | 500 | Gd3Mn2Sb3O14 | 12.583 | 6 | −365.52000 |  | 0.0817 |
| VASP | r2scan+rvv10 (spin) | 600 | Gd3Mn2Sb3O14 | 12.529 | 6 | −365.56500 | −0.035 | 0.0080 |
| VASP | r2scan+rvv10 (spin) | 600 | Gd3Mn2Sb3O14 | 12.529 | 18 | −365.56641 | −0.039 | 0.0075 |
| VASP | r2scan+rvv10 (spin) | 500 | Gd3Mn2Sb3O14 | 12.529 | 10 | −365.52841 |  | 0.0132 |
| VASP | r2scan+rvv10 (spin) | 500 | Gd3Mn2Sb3O14 | 12.529 | 10 | −365.52852 |  | 0.0097 |
| VASP | r2scan+rvv10 (spin) | 500 | Gd3Mn2Sb3O14 | 12.529 | 10 | −365.54471 |  | 0.0229 |
| VASP | r2scan+rvv10 (spin) | 500 | Gd3Mn2Sb3O14 | 12.529 | 10 | −365.55583 |  | 0.0153 |
| VASP | r2scan+rvv10 (spin) | 600 | Gd3Mn2Sb3O14 | 12.529 | 14 | −365.59363 | −0.111 | 0.0116 |
| VASP | r2scan+rvv10 (spin) | 500 | Mn16O24 | 10.415 | 4 | −453.12808 |  | 4.1524 |
| VASP | r2scan+rvv10 (spin) | 600 | Mn16O24 | 10.373 | 4 | −480.54117 | −0.029 | 0.0261 |
| VASP | r2scan+rvv10 (spin) | 500 | Mn16O24 | 10.373 | 7 | −478.94469 |  | 0.3851 |
| VASP | r2scan+rvv10 (spin) | 500 | Mn16O24 | 10.373 | 7 | −480.37016 |  | 0.0351 |
| VASP | r2scan+rvv10 (spin) | 500 | Mn16O24 | 10.373 | 14 | −479.34915 |  | 0.3776 |
| VASP | r2scan+rvv10 (spin) | 600 | Mn16O24 | 10.336 | 10 | −479.89196 | −0.025 | 0.0392 |
| VASP | r2scan+rvv10 (spin) | 600 | Mn16O24 | 10.373 | 11 | −480.52871 | −0.056 | 0.0249 |
| VASP | r2scan+rvv10 (spin) | 600 | Mn16O24 | 10.336 | 21 | −479.89190 | −0.041 | 0.0400 |
| VASP | r2scan+rvv10 (spin) | 500 | Li2Mn2O4 | 9.208 | 18 | −80.97067 |  | 0.0387 |
| VASP | r2scan+rvv10 (spin) | 600 | Li2Mn2O4 | 9.145 | 16 | −81.00547 | 0.126 | 0.0226 |
| VASP | r2scan+rvv10 (spin) | 500 | Li2Mn2O4 | 9.145 | 18 | −81.00010 |  | 0.0999 |
| VASP | r2scan+rvv10 (spin) | 500 | Li2Mn2O4 | 9.145 | 18 | −80.97195 |  | 0.0384 |
| VASP | r2scan+rvv10 (spin) | 500 | Li4Mn4O8 | 9.145 | 16 | −162.25845 |  | 0.0878 |
| VASP | r2scan+rvv10 (spin) | 500 | Li2Mn2O4 | 9.145 | 22 | −80.97268 |  | 0.0383 |
| VASP | r2scan+rvv10 (spin) | 500 | Li4Mn4O8 | 9.145 | 12 | −161.94647 |  | 0.0386 |
| VASP | r2scan+rvv10 (spin) | 500 | Li4Mn4O8 | 9.145 | 16 | −162.21865 |  | 0.1026 |
| VASP | r2scan+rvv10 (spin) | 500 | Li2Mn2O4 | 9.145 | 23 | −80.97267 |  | 0.0382 |
| VASP | r2scan+rvv10 (spin) | 500 | Li4Mn4O8 | 9.145 | 15 | −162.48242 |  | 0.0957 |
| VASP | r2scan+rvv10 (spin) | 600 | Li4Mn4O8 | 9.020 | 10 | −162.56448 | −0.079 | 0.0090 |
| VASP | r2scan+rvv10 (spin) | 500 | Li4Mn1O6Sb1 | 9.194 | 15 | −117.59854 |  | 0.0889 |
| VASP | r2scan+rvv10 (spin) | 600 | Li4Mn1O6Sb1 | 9.168 | 15 | −117.62513 | 0.052 | 0.0228 |
| VASP | r2scan+rvv10 (spin) | 600 | Li4Mn1O6Sb1 | 9.168 | 64 | −117.62629 | 0.033 | 0.0223 |
| VASP | r2scan+rvv10 (spin) | 500 | Li8Mn2O12Sb2 | 9.168 | 17 | −235.20692 |  | 0.0300 |
| VASP | r2scan+rvv10 (spin) | 500 | Li4Mn1O6Sb1 | 9.168 | 33 | −117.60040 |  | 0.0263 |
| VASP | r2scan+rvv10 (spin) | 500 | Li4Mn1O6Sb1 | 9.168 | 33 | −117.59981 |  | 0.0262 |
| VASP | r2scan+rvv10 (spin) | 500 | Sb4O8 | 12.907 | 13 | −166.10136 |  | 0.0462 |
| VASP | r2scan+rvv10 | 600 | Sb4O8 | 12.714 | 12 | −166.12667 | −0.067 | 0.0103 |
| VASP | r2scan+rvv10 | 600 | Sb4O8 | 12.714 | 42 | −166.12368 | −0.084 | 0.0111 |
| VASP | r2scan+rvv10 (spin) | 500 | Gd1Mn7O12 | 10.202 | 4 | −269.09466 |  | 0.1005 |
| VASP | r2scan+rvv10 (spin) | 600 | Gd1Mn7O12 | 10.125 | 7 | −269.14085 | 0.011 | 0.0222 |
| VASP | r2scan+rvv10 (spin) | 500 | Gd1Mn7O12 | 10.125 | 8 | −268.71268 |  | 0.3137 |
| VASP | r2scan+rvv10 (spin) | 500 | Gd1Mn7O12 | 10.125 | 8 | −269.10623 |  | 0.0432 |
| VASP | r2scan+rvv10 (spin) | 500 | Gd1Mn7O12 | 10.125 | 8 | −269.11857 |  | 0.0459 |
| VASP | r2scan+rvv10 (spin) | 500 | Gd1Mn7O12 | 10.125 | 8 | −268.77642 |  | 0.3223 |
| VASP | r2scan+rvv10 (spin) | 500 | Gd2Mn14O24 | 10.125 | 6 | −535.85948 |  | 0.1511 |
| VASP | r2scan+rvv10 (spin) | 500 | Gd2Mn14O24 | 10.125 | 14 | −537.47337 |  | 0.3221 |
| VASP | r2scan+rvv10 (spin) | 600 | Gd1Mn7O12 | 10.125 | 18 | −269.19184 | −0.165 | 0.0490 |
| VASP | r2scan+rvv10 (spin) | 500 | Gd1Mn1Sb1O6 | 12.357 | 13 | −138.33987 |  | 0.0569 |
| VASP | r2scan+rvv10 (spin) | 600 | Gd1Mn1Sb1O6 | 12.288 | 10 | −138.36596 | −0.006 | 0.0041 |
| VASP | r2scan+rvv10 (spin) | 500 | Gd1Mn1Sb1O6 | 12.288 | 13 | −138.34454 |  | 0.0227 |
| VASP | r2scan+rvv10 (spin) | 500 | Gd1Mn1Sb1O6 | 12.288 | 13 | −138.34390 |  | 0.0164 |
| VASP | r2scan+rvv10 (spin) | 500 | Gd2Mn2Sb2O12 | 12.288 | 20 | −276.69051 |  | 0.0248 |
| VASP | r2scan+rvv10 (spin) | 600 | Gd1Mn1Sb1O6 | 12.288 | 34 | −138.36776 | −0.042 | 0.0113 |
